# A search for the whole electrode reaction for F2-14: K8MnZn2Co2Cu2PtF24

Its self-consistent runs, the preliminary ones and those for corrections included. Energies and band edges depend on the program, functional, cutoff and k-points. Identical rows are listed once. VASP's pressures are less well converged than its energies
| Program | Functional | Cutoff (eV) | Cell | Å³/atom | k-points | Energy (eV) | Pressure (GPa) | Largest force (eV/Å) |
| --- | --- | --- | --- | --- | --- | --- | --- | --- |
| VASP | r2scan+rvv10 (spin) | 500 | K1Co1F3 | 13.151 | 10 | −43.27679 |  | 0.0000 |
| VASP | r2scan+rvv10 (spin) | 600 | K1Co1F3 | 12.966 | 10 | −43.31580 | 0.110 | 0.0000 |
| VASP | r2scan+rvv10 | 500 | K1Co1F3 | 12.966 | 19 | −42.18519 |  | 0.0000 |
| VASP | r2scan+rvv10 (spin) | 500 | K1Co1F3 | 12.966 | 19 | −43.28697 |  | 0.0000 |
| VASP | r2scan+rvv10 (spin) | 500 | K2Co2F6 | 12.966 | 11 | −86.41227 |  | 0.0000 |
| VASP | r2scan+rvv10 (spin) | 500 | K2Co2F6 | 12.966 | 24 | −86.58220 |  | 0.0000 |
| VASP | r2scan+rvv10 (spin) | 500 | K2Co2F6 | 12.966 | 24 | −87.21712 |  | 0.0000 |
| VASP | r2scan+rvv10 (spin) | 500 | K1Co1F3 | 12.964 | 24 | −43.54445 |  | 0.0000 |
| VASP | r2scan+rvv10 (spin) | 500 | K1Co1F3 | 12.966 | 14 | −43.29051 |  | 0.0000 |
| VASP | r2scan+rvv10 (spin) | 500 | K1Co1F3 | 12.964 | 24 | −43.33271 |  | 0.0000 |
| VASP | r2scan+rvv10 (spin) | 500 | K1Co1F3 | 12.964 | 23 | −43.28377 |  | 0.0000 |
| VASP | r2scan+rvv10 (spin) | 500 | K1Co1F3 | 12.964 | 23 | −43.34355 |  | 0.0000 |
| VASP | r2scan+rvv10 (spin) | 500 | K2Co2F6 | 12.964 | 13 | −87.30738 |  | 0.0000 |
| VASP | r2scan+rvv10 (spin) | 500 | K2Co2F6 | 12.964 | 13 | −86.59928 |  | 0.0000 |
| VASP | r2scan+rvv10 (spin) | 500 | K2Co2F6 | 12.964 | 13 | −87.53205 |  | 0.0000 |
| VASP | r2scan+rvv10 (spin) | 500 | K2Co2F6 | 12.964 | 13 | −86.62664 |  | 0.0000 |
| VASP | r2scan+rvv10 (spin) | 600 | K2Co2F6 | 12.964 | 28 | −87.57462 | 1.013 | 0.0000 |
| VASP | r2scan+rvv10 (spin) | 500 | K2Co2F6 | 12.964 | 13 | −87.53088 |  | 0.0000 |
| VASP | r2scan+rvv10 (spin) | 500 | K2Co2F6 | 12.964 | 24 | −87.40483 |  | 0.0000 |
| VASP | r2scan+rvv10 (spin) | 500 | K2Co2F6 | 12.964 | 28 | −87.46704 |  | 0.0000 |
| VASP | r2scan+rvv10 (spin) | 500 | K2Cu2F6 | 12.966 | 12 | −78.43372 |  | 0.1520 |
| VASP | r2scan+rvv10 (spin) | 600 | K2Cu2F6 | 12.977 | 12 | −78.40214 | −0.132 | 0.0079 |
| VASP | r2scan+rvv10 (spin) | 600 | K2Cu2F6 | 12.977 | 30 | −78.40343 | −0.019 | 0.0000 |
| VASP | r2scan+rvv10 | 500 | K2Cu2F6 | 12.977 | 18 | −77.98947 |  | 0.1957 |
| VASP | r2scan+rvv10 (spin) | 500 | K2Cu2F6 | 12.977 | 18 | −78.43972 |  | 0.0133 |
| VASP | r2scan+rvv10 (spin) | 500 | K2Cu2F6 | 12.977 | 18 | −78.45923 |  | 0.1911 |
| VASP | r2scan+rvv10 (spin) | 500 | K4Cu4F12 | 12.977 | 15 | −157.07018 |  | 0.0465 |
| VASP | r2scan+rvv10 (spin) | 500 | K2Cu2F6 | 12.977 | 21 | −78.44378 |  | 0.0177 |
| VASP | r2scan+rvv10 (spin) | 500 | K4Cu4F12 | 12.977 | 15 | −156.87811 |  | 0.0592 |
| VASP | r2scan+rvv10 (spin) | 600 | K4Cu4F12 | 12.977 | 16 | −156.98775 | −0.359 | 0.0677 |
| VASP | r2scan+rvv10 (spin) | 500 | K4Mn2F12 | 14.195 | 8 | −153.24599 |  | 0.1020 |
| VASP | r2scan+rvv10 (spin) | 600 | K4Mn2F12 | 13.755 | 6 | −153.27746 | 0.090 | 0.0036 |
| VASP | r2scan+rvv10 | 500 | K4Mn2F12 | 13.755 | 8 | −147.13500 |  | 0.0777 |
| VASP | r2scan+rvv10 (spin) | 500 | K4Mn2F12 | 13.755 | 8 | −153.26899 |  | 0.0191 |
| VASP | r2scan+rvv10 (spin) | 500 | K4Mn2F12 | 13.755 | 8 | −153.26845 |  | 0.0199 |
| VASP | r2scan+rvv10 (spin) | 500 | K8Mn4F24 | 13.755 | 10 | −306.55603 |  | 0.0186 |
| VASP | r2scan+rvv10 (spin) | 600 | K4Mn2F12 | 13.755 | 18 | −153.27804 | 0.128 | 0.0040 |
| VASP | r2scan+rvv10 (spin) | 500 | K1Zn1F3 | 13.207 | 10 | −39.43371 |  | 0.0000 |
| VASP | r2scan+rvv10 | 600 | K1Zn1F3 | 13.108 | 8 | −39.42547 | −0.063 | 0.0000 |
| VASP | r2scan+rvv10 | 600 | K1Zn1F3 | 13.108 | 28 | −39.42582 | −0.052 | 0.0000 |
| VASP | r2scan+rvv10 (spin) | 500 | Co4Mn2 | 11.639 | 21 | −88.65191 |  | 0.0267 |
| VASP | r2scan+rvv10 (spin) | 600 | Co4Mn2 | 11.513 | 33 | −88.76651 | −0.042 | 0.0165 |
| VASP | r2scan+rvv10 (spin) | 500 | Co4Mn2 | 11.513 | 68 | −87.18427 |  | 0.2833 |
| VASP | r2scan+rvv10 (spin) | 500 | Co4Mn2 | 11.513 | 68 | −88.61380 |  | 0.0250 |
| VASP | r2scan+rvv10 (spin) | 500 | Co4Mn2 | 11.513 | 68 | −87.34568 |  | 0.2986 |
| VASP | r2scan+rvv10 (spin) | 500 | Co4Mn2 | 11.513 | 68 | −87.02616 |  | 0.6183 |
| VASP | r2scan+rvv10 (spin) | 500 | Co4Mn2 | 11.513 | 68 | −87.62039 |  | 0.1970 |
| VASP | r2scan+rvv10 (spin) | 500 | Co4Mn2 | 11.513 | 68 | −86.03999 |  | 0.6473 |
| VASP | r2scan+rvv10 (spin) | 500 | Co8Mn4 | 11.513 | 44 | −175.88386 |  | 0.2818 |
| VASP | r2scan+rvv10 (spin) | 500 | Co8Mn4 | 11.513 | 44 | −173.61157 |  | 0.4662 |
| VASP | r2scan+rvv10 (spin) | 500 | Co8Mn4 | 11.513 | 40 | −173.84833 |  | 1.1721 |
| VASP | r2scan+rvv10 (spin) | 500 | Co4Mn2 | 11.513 | 70 | −88.61692 |  | 0.0468 |
| VASP | r2scan+rvv10 (spin) | 600 | Co4Mn2 | 11.513 | 126 | −88.77291 | −0.029 | 0.0217 |
| VASP | r2scan+rvv10 (spin) | 500 | Zn1Cu3 | 11.938 | 10 | −40.52595 |  | 0.0000 |
| VASP | r2scan+rvv10 | 600 | Zn1Cu3 | 11.752 | 19 | −40.42472 | −0.020 | 0.0000 |
| VASP | r2scan+rvv10 (spin) | 500 | Zn1Cu3 | 11.752 | 28 | −40.46678 |  | 0.0000 |
| VASP | r2scan+rvv10 | 500 | Zn1Cu3 | 11.752 | 28 | −40.46678 |  | 0.0000 |
| VASP | r2scan+rvv10 | 600 | Zn1Cu3 | 11.752 | 110 | −40.44396 | −0.056 | 0.0000 |
| VASP | r2scan+rvv10 (spin) | 500 | K1F1 | 18.802 | 10 | −16.90107 |  | 0.0000 |
| VASP | r2scan+rvv10 | 600 | K1F1 | 18.371 | 10 | −16.90203 | 0.036 | 0.0000 |
| VASP | r2scan+rvv10 | 600 | K1F1 | 18.371 | 29 | −16.90196 | 0.000 | 0.0000 |
| VASP | r2scan+rvv10 (spin) | 500 | Li1F1 | 8.176 | 20 | −13.27824 |  | 0.0000 |
| VASP | r2scan+rvv10 | 600 | Li1F1 | 7.865 | 16 | −13.28396 | 0.098 | 0.0000 |
| VASP | r2scan+rvv10 | 600 | Li1F1 | 7.865 | 56 | −13.28395 | −0.220 | 0.0000 |
| VASP | r2scan+rvv10 (spin) | 500 | Mn1Pt1 | 15.111 | 24 | −68.42146 |  | 0.0000 |
| VASP | r2scan+rvv10 (spin) | 600 | Mn1Pt1 | 14.830 | 70 | −68.44751 | −0.176 | 0.0000 |
| VASP | r2scan+rvv10 (spin) | 500 | Mn1Pt1 | 14.830 | 135 | −68.43189 |  | 0.0000 |
| VASP | r2scan+rvv10 (spin) | 500 | Mn1Pt1 | 14.830 | 135 | −68.43190 |  | 0.0000 |
| VASP | r2scan+rvv10 (spin) | 500 | Mn2Pt2 | 14.830 | 80 | −137.13005 |  | 0.0000 |
| VASP | r2scan+rvv10 (spin) | 500 | Mn1Pt1 | 14.830 | 144 | −68.43275 |  | 0.0000 |
| VASP | r2scan+rvv10 (spin) | 500 | Mn2Pt2 | 14.830 | 75 | −136.85805 |  | 0.0000 |
| VASP | r2scan+rvv10 (spin) | 500 | Mn2Pt2 | 14.830 | 75 | −137.01953 |  | 0.0000 |
| VASP | r2scan+rvv10 (spin) | 500 | Mn1Pt1 | 14.830 | 150 | −68.42798 |  | 0.0000 |
| VASP | r2scan+rvv10 (spin) | 500 | Mn2Pt2 | 14.830 | 128 | −136.69077 |  | 0.0000 |
| VASP | r2scan+rvv10 (spin) | 500 | Mn2Pt2 | 14.830 | 132 | −137.04477 |  | 0.0000 |
| VASP | r2scan+rvv10 (spin) | 500 | Mn1Pt1 | 14.830 | 144 | −68.43292 |  | 0.0000 |
| VASP | r2scan+rvv10 (spin) | 500 | Mn4Pt4 | 14.830 | 48 | −273.98995 |  | 0.1503 |
| VASP | r2scan+rvv10 (spin) | 500 | Mn1Pt1 | 14.830 | 165 | −68.43136 |  | 0.0000 |
| VASP | r2scan+rvv10 (spin) | 500 | Mn4Pt4 | 14.830 | 81 | −274.09221 |  | 0.0575 |
| VASP | r2scan+rvv10 (spin) | 500 | Mn1Pt1 | 14.830 | 160 | −68.43363 |  | 0.0000 |
| VASP | r2scan+rvv10 (spin) | 600 | Mn2Pt2 | 14.570 | 24 | −137.27319 | −0.099 | 0.0000 |
| VASP | r2scan+rvv10 (spin) | 600 | Mn2Pt2 | 14.559 | 24 | −137.27306 | 0.023 | 0.0000 |
| VASP | r2scan+rvv10 (spin) | 600 | Mn2Pt2 | 14.559 | 189 | −137.28346 | −0.235 | 0.0000 |
| VASP | r2scan+rvv10 (spin) | 500 | Mn1Pt1 | 14.559 | 144 | −68.35730 |  | 0.0000 |
| VASP | r2scan+rvv10 (spin) | 500 | Mn2Pt2 | 14.559 | 80 | −137.24518 |  | 0.0000 |
| VASP | r2scan+rvv10 (spin) | 500 | Mn2Pt2 | 14.559 | 84 | −136.84167 |  | 0.0000 |
| VASP | r2scan+rvv10 (spin) | 500 | Mn1Pt1 | 14.559 | 147 | −68.36059 |  | 0.0000 |
| VASP | r2scan+rvv10 (spin) | 500 | Mn2Pt2 | 14.559 | 84 | −137.08947 |  | 0.0000 |
| VASP | r2scan+rvv10 (spin) | 500 | Mn1Pt1 | 14.559 | 165 | −68.35999 |  | 0.0000 |
| VASP | r2scan+rvv10 (spin) | 500 | Zn2Cu1Pt1 | 13.408 | 18 | −80.17773 |  | 0.0000 |
| VASP | r2scan+rvv10 | 600 | Zn2Cu1Pt1 | 13.241 | 21 | −80.25271 | 0.165 | 0.0000 |
| VASP | r2scan+rvv10 (spin) | 500 | Zn2Cu1Pt1 | 13.241 | 50 | −80.17137 |  | 0.0000 |
| VASP | r2scan+rvv10 | 500 | Zn2Cu1Pt1 | 13.241 | 50 | −80.17137 |  | 0.0000 |
| VASP | r2scan+rvv10 | 600 | Zn2Cu1Pt1 | 13.241 | 180 | −80.18372 | 0.385 | 0.0000 |
| VASP | r2scan+rvv10 (spin) | 500 | Co1 | 11.031 | 29 | −13.90649 |  | 0.0000 |
| VASP | r2scan+rvv10 (spin) | 600 | Co1 | 10.802 | 72 | −13.93967 | 0.095 | 0.0000 |
| VASP | r2scan+rvv10 | 500 | Co1 | 10.802 | 145 | −13.08435 |  | 0.0000 |
| VASP | r2scan+rvv10 (spin) | 500 | Co1 | 10.802 | 145 | −13.90750 |  | 0.0000 |
| VASP | r2scan+rvv10 (spin) | 500 | Co2 | 10.802 | 85 | −26.53914 |  | 0.0000 |
| VASP | r2scan+rvv10 (spin) | 500 | Co2 | 10.802 | 333 | −27.11464 |  | 0.0000 |
| VASP | r2scan+rvv10 (spin) | 500 | Co4 | 10.802 | 45 | −54.14052 |  | 0.0000 |
| VASP | r2scan+rvv10 (spin) | 500 | Co4 | 10.802 | 115 | −54.27641 |  | 1.3385 |
| VASP | r2scan+rvv10 (spin) | 600 | Co1 | 10.802 | 328 | −13.94200 | 0.957 | 0.0000 |
